# Excerpts of the DFT runs: TbNd2Zr3

Calculated with VASP (r²SCAN+rVV10).

TbNd2Zr3 is treated as an alloy, with no charges.

VASP, the last line of OSZICAR for every state that had DFT:
polymorph F1, state F1-1, 24 atoms: 1 F= -.64877035E+03 E0= -.64871105E+03  d E =-.118614E+00
    E0 / atoms = -648.71105 / 24 = -27.02963 eV
polymorph F1, state F1-204, 48 atoms: 1 F= -.12971677E+04 E0= -.12970477E+04  d E =-.240055E+00
    E0 / atoms = -1297.04770 / 48 = -27.02183 eV
polymorph F1, state F1-507, 48 atoms: 1 F= -.12967307E+04 E0= -.12966065E+04  d E =-.248220E+00
    E0 / atoms = -1296.60650 / 48 = -27.01264 eV
polymorph F1, state F1-680, 48 atoms: 1 F= -.12965152E+04 E0= -.12963970E+04  d E =-.236265E+00
    E0 / atoms = -1296.39700 / 48 = -27.00827 eV
polymorph F1, state F1-806, 48 atoms: 1 F= -.12961414E+04 E0= -.12960257E+04  d E =-.231404E+00
    E0 / atoms = -1296.02570 / 48 = -27.00054 eV
polymorph F1, state F1-941, 48 atoms: 1 F= -.12957998E+04 E0= -.12956769E+04  d E =-.245722E+00
    E0 / atoms = -1295.67690 / 48 = -26.99327 eV
polymorph F1, state S2033, 36 atoms: 1 F= -.97183525E+03 E0= -.97173730E+03  d E =-.195900E+00
    E0 / atoms = -971.73730 / 36 = -26.99270 eV
polymorph S2427, state S2427, 12 atoms: 1 F= -.32347357E+03 E0= -.32342449E+03  d E =-.981450E-01
    E0 / atoms = -323.42449 / 12 = -26.95204 eV
polymorph F1, state F1-SQS, 48 atoms: 1 F= -.12927997E+04 E0= -.12926590E+04  d E =-.281415E+00
    E0 / atoms = -1292.65900 / 48 = -26.93040 eV
The same for the competing phases that are in no reaction up to 1200 K:
Nd (Fm-3m), 1 atom: 1 F= -.29184588E+02 E0= -.29181445E+02  d E =-.628635E-02
    E0 / atoms = -29.18145 / 1 = -29.18145 eV

VASP's OSZICAR for state F1-1:
       N       E                     dE             d eps       ncg     rms          rms(c)
DAV:   1    -0.902942182028E+03   -0.90294E+03   -0.51857E+02 16813   0.411E+01    0.384E+01
DAV:   2    -0.381243549525E+04   -0.29095E+04   -0.43704E+04 16353   0.161E+02    0.111E+02
DAV:   3    -0.590075030041E+03    0.32224E+04   -0.83433E+03 16846   0.176E+02    0.382E+01
DAV:   4    -0.657646390598E+03   -0.67571E+02   -0.26262E+03 13512   0.113E+02    0.284E+01
DAV:   5    -0.624518590988E+03    0.33128E+02   -0.24897E+02 15952   0.367E+01    0.154E+01
DAV:   6    -0.638566670217E+03   -0.14048E+02   -0.13312E+02 17944   0.160E+01    0.625E+00
DAV:   7    -0.647812675452E+03   -0.92460E+01   -0.57967E+01 14856   0.115E+01    0.532E+00
DAV:   8    -0.648800909979E+03   -0.98823E+00   -0.11711E+01 14840   0.598E+00    0.451E+00
DAV:   9    -0.649334253853E+03   -0.53334E+00   -0.24210E+00 14928   0.233E+00    0.466E+00
DAV:  10    -0.649331470704E+03    0.27831E-02   -0.37710E-01 16128   0.908E-01    0.450E+00
DAV:  11    -0.649886136118E+03   -0.55467E+00   -0.45612E-01 15928   0.131E+00    0.510E+00
DAV:  12    -0.649790089563E+03    0.96047E-01   -0.16187E-01 13992   0.101E+00    0.462E+00
DAV:  13    -0.649623808675E+03    0.16628E+00   -0.83987E-01 14880   0.256E+00    0.484E+00
DAV:  14    -0.649565328877E+03    0.58480E-01   -0.16067E-01 14872   0.115E+00    0.465E+00
DAV:  15    -0.649121773144E+03    0.44356E+00   -0.16842E-01 14936   0.802E-01    0.351E+00
DAV:  16    -0.648810226926E+03    0.31155E+00   -0.32133E-01 15280   0.987E-01    0.204E+00
DAV:  17    -0.648817710853E+03   -0.74839E-02   -0.11519E-01 14704   0.634E-01    0.151E+00
DAV:  18    -0.648807701715E+03    0.10009E-01   -0.16242E-02 15848   0.285E-01    0.124E+00
DAV:  19    -0.648763995278E+03    0.43706E-01   -0.13895E-01 14968   0.722E-01    0.332E-01
DAV:  20    -0.648771974419E+03   -0.79791E-02   -0.31346E-02 13520   0.353E-01    0.263E-01
DAV:  21    -0.648771997921E+03   -0.23503E-04   -0.73610E-03 14624   0.224E-01    0.384E-01
DAV:  22    -0.648772485625E+03   -0.48770E-03   -0.12329E-02 14760   0.267E-01    0.207E-01
DAV:  23    -0.648770406648E+03    0.20790E-02   -0.93988E-03 13112   0.206E-01    0.114E-01
DAV:  24    -0.648771020890E+03   -0.61424E-03   -0.12768E-03 13904   0.716E-02    0.148E-01
DAV:  25    -0.648770702223E+03    0.31867E-03   -0.18583E-04 12256   0.345E-02    0.118E-01
DAV:  26    -0.648770555487E+03    0.14674E-03   -0.14434E-04 13224   0.260E-02    0.759E-02
DAV:  27    -0.648770574732E+03   -0.19245E-04   -0.42566E-05 11352   0.144E-02    0.662E-02
DAV:  28    -0.648770471764E+03    0.10297E-03   -0.34629E-05  9224   0.133E-02    0.502E-02
DAV:  29    -0.648770359665E+03    0.11210E-03   -0.12905E-04 11192   0.229E-02    0.288E-02
DAV:  30    -0.648770352552E+03    0.71135E-05   -0.50164E-05 11648   0.148E-02
   1 F= -.64877035E+03 E0= -.64871105E+03  d E =-.118614E+00

VASP's OUTCAR for state F1-1, positions and forces, with the atoms in the order Zr Zr Zr Zr Zr Zr Zr Zr Zr Zr Zr Zr Nd Nd Nd Nd Nd Nd Nd Nd Tb Tb Tb Tb:
 POSITION                                       TOTAL-FORCE (eV/Angst)
 -----------------------------------------------------------------------------------
    -12.87798     -3.17933     -1.29866        -0.010045      0.015069      0.000000
    -11.26640     -2.32415     -3.89598         0.010045     -0.015069     -0.000000
     -8.12142     -0.41984     -1.29866        -0.008898     -0.003007     -0.000000
    -14.50742     -0.44531     -1.29866         0.002237      0.003227      0.000000
    -16.02295     -5.08363     -3.89598         0.008898      0.003007     -0.000000
     -9.63695     -5.05817     -3.89598        -0.002237     -0.003227     -0.000000
    -12.87798     -5.07589     -3.89598        -0.010045     -0.015069      0.000000
    -11.26640     -0.42759     -1.29866         0.010045      0.015069     -0.000000
     -8.12142     -2.33189     -3.89598        -0.008898      0.003007     -0.000000
    -14.50742     -2.30643     -3.89598         0.002237     -0.003227     -0.000000
    -16.02295     -3.17158     -1.29866         0.008898     -0.003007     -0.000000
     -9.63695     -3.19705     -1.29866        -0.002237      0.003227      0.000000
     -1.26531     -0.01039     -3.89598         0.001536      0.000518     -0.000000
     -3.68943     -2.74147     -3.89598        -0.010309      0.008636      0.000000
    -22.87906     -2.76213     -3.89598        -0.001536      0.000518      0.000000
    -20.45494     -2.76201     -1.29866         0.010309     -0.008636      0.000000
     -1.26531     -2.74135     -1.29866         0.001536     -0.000518      0.000000
     -3.68943     -0.01027     -1.29866        -0.010309     -0.008636      0.000000
    -22.87906     -5.49309     -1.29866        -0.001536     -0.000518     -0.000000
    -20.45494     -5.49321     -3.89598         0.010309      0.008636     -0.000000
     -6.19149     -5.35843     -3.89598         0.008569     -0.007122      0.000000
    -17.95288     -2.60669     -3.89598        -0.008569     -0.007122      0.000000
     -6.19149     -2.89679     -1.29866         0.008569      0.007122     -0.000000
    -17.95288     -0.14505     -1.29866        -0.008569      0.007122     -0.000000
 -----------------------------------------------------------------------------------
    total drift:                               -0.000000      0.000000     -0.000000
